# More states and competing phases in DFT: Ra2HoIn2I13

DFT here is VASP in r²SCAN+rVV10.

S22, as DFT relaxed it:
P1; a 11.472, b 11.734, c 14.274, α 102.3, β 99.2, γ 105.3
Ra 0.355 0.367 0.640
Ra 0.125 0.011 0.792
Ra 0.864 0.818 0.051
Ra 0.656 0.664 0.339
Ho 0.992 0.064 0.494
Ho 0.508 0.515 0.014
In 0.669 0.279 0.477
In 0.940 0.171 0.025
In 0.221 0.744 0.950
In 0.420 0.756 0.562
I 0.221 0.636 0.625
I 0.876 0.855 0.577
I 0.106 0.268 0.418
I 0.028 0.238 0.690
I 0.950 0.861 0.310
I 0.688 0.341 0.675
I 0.820 0.978 0.857
I 0.823 0.454 0.415
I 0.973 0.382 0.978
I 0.236 0.033 0.571
I 0.722 0.057 0.414
I 0.990 0.703 0.827
I 0.567 0.598 0.563
I 0.807 0.120 0.160
I 0.394 0.432 0.166
I 0.616 0.614 0.856
I 0.561 0.778 0.128
I 0.420 0.264 0.865
I 0.169 0.766 0.130
I 0.371 0.747 0.367
I 0.389 0.929 0.914
I 0.552 0.985 0.666
I 0.755 0.525 0.119
I 0.265 0.523 0.887
I 0.425 0.224 0.390
I 0.147 0.091 0.066
Ra has 8 to 10 I at 3.56–4.04 Å; Ho has 6 I at 2.92–3.10 Å; In has 4 I at 2.65–2.82 Å.

The relaxation of S22 on the coarser k-mesh, printed by the script:
step    energy/eV  volume/Å³  force/(eV/Å)  pressure/GPa  cycles
   1  -1088.34696   1866.743        0.4343        -0.531      13
   2  -1088.37189   1829.651        0.5051        -0.348      16
   3  -1088.54459   1800.606        0.3912        -0.258      16
   4  -1088.68388   1778.995        0.2889         -0.07      22
   5  -1088.72877    1768.15        0.1299         0.044       5
   6  -1088.71007   1775.034        0.2123             0      21
   7  -1088.73737   1762.949        0.1332         0.029      13
   8  -1088.71707   1772.718        0.2025        -0.123      17
   9   -1088.7145   1772.898        0.2709        -0.041      16
  10  -1088.73038   1775.177        0.2388         -0.08      27
  11  -1088.76023   1765.235        0.1609         -0.03      20
  12   -1088.7505   1765.141        0.1927         -0.06      19
  13  -1088.74897   1763.705        0.1906         0.005      16
  14  -1088.75875   1776.955        0.1645         0.031      19
  15  -1088.74958   1777.417        0.1703        -0.046      13
  16  -1088.74709   1769.074        0.1622        -0.054      21
  17  -1088.76136    1778.42        0.2028        -0.292      20
  18  -1088.71892   1741.082        0.2856         0.072      16
  19  -1088.75092   1767.662        0.1884         0.009      16
  20  -1088.76486   1746.888        0.1191         0.017      17
  21  -1088.74928     1751.8         0.216         0.113      17
  22  -1088.91189   1746.888        0.1174         0.008      10
  23  -1088.88127   1712.173        0.1558         0.259      11
  24  -1088.90016   1756.938        0.1838         0.045      14
  25  -1088.92323   1766.673        0.2242        -0.053      14
  26  -1088.90583   1763.953        0.2101         0.046      12
  27  -1088.93342   1753.038        0.1328         0.002      17
  28  -1088.93076   1752.044        0.1592          0.02      12
  29   -1088.9316   1761.315        0.1648         0.012      11
  30  -1088.93609   1757.126        0.1134         0.016      12
  31  -1088.93089   1763.557        0.2282        -0.045      12
  32  -1088.95106   1757.807        0.1697         0.007      12
  33  -1088.92863   1758.692        0.2525        -0.011      12
  34  -1088.95322   1763.134        0.1763        -0.034      12
  35  -1088.94264   1756.129        0.1951        -0.001      13
  36  -1088.98068   1759.016        0.1166        -0.026      12
  37  -1088.98525   1754.906        0.1265        -0.005      12
  38  -1088.98056   1758.753        0.1468         -0.02      12
  39   -1088.9926   1755.998        0.1599         0.006      12
  40  -1089.00811   1760.621        0.1102         0.001      12
  41  -1089.00298   1764.661        0.1628         -0.04      11
  42  -1089.00912   1759.499        0.2257         0.035      12
  43  -1089.02565   1760.607        0.1742        -0.014      12
  44    -1089.016   1767.295        0.1643        -0.028      12
  45  -1089.02884   1764.126        0.1946        -0.003      11
  46  -1089.03063   1759.481        0.1125         0.007      11
  47  -1089.03569   1761.469        0.1269        -0.013      11
  48  -1089.03844   1761.018        0.1216         0.014      11
  49  -1089.04387   1762.348        0.0574         -0.01      11
  50  -1089.04356   1761.213        0.0592         0.012      12
  51  -1089.04744   1762.764         0.029          0.01      11

VASP's OSZICAR for S22, on the final 2×2×2 k-mesh:
       N       E                     dE             d eps       ncg     rms          rms(c)
DAV:   1    -0.108904541076E+04   -0.10890E+04   -0.85641E+00  5850   0.110E+01    0.658E+00
DAV:   2    -0.108906630453E+04   -0.20894E-01   -0.61629E-01  6240   0.467E+00    0.481E+00
DAV:   3    -0.108906191850E+04    0.43860E-02   -0.12147E-01  6240   0.215E+00    0.108E+00
DAV:   4    -0.108906458054E+04   -0.26620E-02   -0.37107E-02  6240   0.808E-01    0.957E-01
DAV:   5    -0.108906482195E+04   -0.24141E-03   -0.37334E-03  6240   0.337E-01    0.946E-01
DAV:   6    -0.108906473398E+04    0.87967E-04   -0.87761E-04  6240   0.170E-01    0.593E-01
DAV:   7    -0.108906470146E+04    0.32521E-04   -0.17402E-03  6240   0.207E-01    0.582E-01
DAV:   8    -0.108906469907E+04    0.23930E-05   -0.47079E-04  5490   0.824E-02    0.461E-01
DAV:   9    -0.108906470482E+04   -0.57467E-05   -0.54598E-05  3810   0.466E-02
   1 F= -.10890647E+04 E0= -.10890647E+04  d E =-.423080E-31

S23, as DFT relaxed it:
P1; a 11.036, b 11.944, c 12.381, α 92.0, β 90.5, γ 91.1
Ra 0.525 0.016 0.536
Ra 0.526 0.025 0.015
Ra 0.028 0.023 0.036
Ra 0.027 0.026 0.515
Ho 0.278 0.265 0.283
Ho 0.276 0.784 0.768
In 0.525 0.525 0.197
In 0.778 0.794 0.267
In 0.020 0.514 0.697
In 0.775 0.253 0.782
I 0.256 0.509 0.251
I 0.295 0.539 0.717
I 0.346 0.022 0.276
I 0.519 0.205 0.779
I 0.508 0.743 0.285
I 0.283 0.228 0.041
I 0.763 0.819 0.032
I 0.711 0.032 0.278
I 0.502 0.512 0.983
I 0.553 0.324 0.305
I 0.538 0.833 0.767
I 0.781 0.242 0.017
I 0.279 0.812 0.011
I 0.999 0.512 0.482
I 0.798 0.556 0.224
I 0.843 0.016 0.778
I 0.016 0.211 0.280
I 0.003 0.730 0.793
I 0.780 0.224 0.546
I 0.262 0.815 0.527
I 0.209 0.026 0.775
I 0.755 0.490 0.757
I 0.049 0.309 0.794
I 0.034 0.839 0.266
I 0.281 0.237 0.523
I 0.779 0.808 0.504
Ra has 8 I at 3.64–3.86 Å; Ho has 6 I at 2.95–3.11 Å; In has 5 or 6 I at 2.66–3.08 Å.

The relaxation of S23 on the coarser k-mesh, printed by the script:
step    energy/eV  volume/Å³  force/(eV/Å)  pressure/GPa  cycles
   1  -1088.18246   1817.505        0.4441          -0.4      15
   2  -1088.18885   1781.383        0.4772        -0.159      12
   3   -1088.3412   1764.515        0.2814        -0.102      16
   4  -1088.38894   1769.123        0.2743        -0.008      14
   5  -1088.42331   1765.986        0.1822         0.094      13
   6  -1088.41867   1767.979         0.165        -0.013      13
   7  -1088.40571   1775.799        0.2254        -0.088      18
   8  -1088.43221   1769.142        0.1797        -0.072      18
   9  -1088.45263   1753.691        0.2019        -0.118       5
  10  -1088.44332   1747.454        0.2311         0.013      26
  11  -1088.48211    1742.47        0.1595         0.108      14
  12   -1088.4533   1745.132        0.2558         0.013      17
  13  -1088.45624   1747.876        0.3032        -0.057      15
  14  -1088.46214   1741.521        0.2803        -0.066      15
  15  -1088.50242    1733.08         0.216        -0.016      15
  16  -1088.41583   1744.371        0.3616        -0.152      17
  17  -1088.48523   1738.865        0.3014        -0.061      18
  18  -1088.47945   1735.503        0.3362        -0.008      15
  19  -1088.49585   1728.576        0.1705        -0.022      20
  20  -1088.53402   1731.805        0.2203         -0.06      12
  21  -1088.51271   1727.295        0.2565        -0.043      15
  22  -1088.53323   1723.675        0.2597         0.013      14
  23  -1088.52822   1721.715        0.2667        -0.019      14
  24  -1088.52991   1723.835        0.4133         -0.05      13
  25  -1088.55302   1725.487        0.2265        -0.012      12
  26  -1088.53713   1727.656        0.3292        -0.087      15
  27  -1088.56392   1722.175        0.1798        -0.042      12
  28  -1088.56236    1716.94         0.187        -0.035      13
  29  -1088.56488   1723.409        0.1711        -0.023      13
  30  -1088.56824   1718.722        0.1503        -0.061      13
  31  -1088.56909   1709.152        0.2102        -0.028      16
  32  -1088.57412   1714.346        0.1661         0.014      16
  33  -1088.58995   1712.696        0.1231        -0.056      12
  34  -1088.56183   1703.498        0.2585        -0.015      13
  35  -1088.59404   1706.349        0.1248         0.002      14
  36  -1088.59884    1702.86        0.0934        -0.005      13
  37  -1088.60671   1699.882        0.1241        -0.034      13
  38  -1088.60812   1698.905        0.0957        -0.005      15
  39  -1088.62144   1694.282        0.0866        -0.016      13
  40  -1088.62144   1694.282        0.0848        -0.027      10
  41  -1088.58499   1660.601         0.127         0.269      14
  42  -1088.57763   1681.483         0.241         0.039      12
  43  -1088.62739   1680.723        0.1194         0.033      12
  44  -1088.61459   1669.504        0.1831         0.038      12
  45  -1088.64068   1673.024        0.1192          0.01      11
  46  -1088.62344    1657.46        0.2285         0.007      16
  47  -1088.64772   1664.965         0.159        -0.035      12
  48   -1088.6299   1654.125        0.2339        -0.002      15
  49  -1088.64385   1653.723        0.2257         0.057      12
  50  -1088.66053   1652.996        0.1296        -0.013      12
  51  -1088.64426   1644.232        0.1802        -0.004      12
  52  -1088.65326   1647.222         0.164         0.013      12
  53  -1088.66451   1646.873        0.1489         -0.02      12
  54  -1088.67343   1641.096        0.1219         0.006      12
  55  -1088.67392   1647.529        0.1216        -0.034      14
  56  -1088.66627   1642.714        0.1246        -0.022      12
  57  -1088.67891   1636.123        0.1406         0.026      12
  58  -1088.66892   1639.675        0.1219        -0.013      12
  59  -1088.67184   1641.628        0.1723        -0.048      13
  60  -1088.67576   1639.542        0.1471        -0.036      18
  61  -1088.67192   1646.072        0.1139        -0.004      12
  62   -1088.6992   1635.403        0.0637        -0.029      12
  63  -1088.69557   1633.024        0.0853        -0.021      11
  64   -1088.7034   1635.044        0.0585        -0.014      11
  65  -1088.70235   1631.528        0.0752        -0.025      11
  66  -1088.70602   1628.916        0.0562        -0.017      11
  67  -1088.70562   1630.537        0.0586        -0.005      11
  68  -1088.70895     1633.1        0.0517         -0.01      11
  69  -1088.70703    1636.16        0.0564        -0.004      11
  70  -1088.71063   1630.552        0.0337        -0.015      11

VASP's OSZICAR for S23, on the final 2×2×2 k-mesh:
       N       E                     dE             d eps       ncg     rms          rms(c)
DAV:   1    -0.108894218475E+04   -0.10889E+04   -0.86004E+00  5625   0.115E+01    0.627E+00
DAV:   2    -0.108897996750E+04   -0.37783E-01   -0.74992E-01  6240   0.544E+00    0.469E+00
DAV:   3    -0.108897974757E+04    0.21993E-03   -0.13179E-01  6225   0.274E+00    0.938E-01
DAV:   4    -0.108898237097E+04   -0.26234E-02   -0.32420E-02  6150   0.786E-01    0.928E-01
DAV:   5    -0.108898261460E+04   -0.24363E-03   -0.33905E-03  6240   0.324E-01    0.940E-01
DAV:   6    -0.108898254809E+04    0.66514E-04   -0.72360E-04  6240   0.215E-01    0.710E-01
DAV:   7    -0.108898239550E+04    0.15259E-03   -0.20074E-03  6150   0.509E-01    0.697E-01
DAV:   8    -0.108898241495E+04   -0.19456E-04   -0.87575E-04  5730   0.180E-01    0.492E-01
DAV:   9    -0.108898242115E+04   -0.61958E-05   -0.71352E-05  4200   0.444E-02
   1 F= -.10889824E+04 E0= -.10889824E+04  d E =-.130450E-29

S24, as DFT relaxed it:
P1; a 11.046, b 11.913, c 12.382, α 91.6, β 90.3, γ 91.1
Ra 0.469 0.989 0.543
Ra 0.469 0.990 0.022
Ra 0.967 0.982 0.043
Ra 0.969 0.989 0.523
Ho 0.718 0.748 0.277
Ho 0.719 0.231 0.789
In 0.463 0.479 0.204
In 0.216 0.218 0.287
In 0.968 0.491 0.704
In 0.220 0.759 0.775
I 0.737 0.502 0.228
I 0.697 0.475 0.752
I 0.652 0.991 0.283
I 0.476 0.804 0.775
I 0.490 0.272 0.301
I 0.705 0.780 0.036
I 0.224 0.188 0.051
I 0.285 0.980 0.286
I 0.447 0.480 0.989
I 0.446 0.693 0.303
I 0.457 0.177 0.785
I 0.221 0.773 0.012
I 0.721 0.202 0.029
I 0.951 0.480 0.489
I 0.197 0.456 0.260
I 0.153 0.997 0.785
I 0.980 0.797 0.276
I 0.993 0.289 0.813
I 0.207 0.785 0.541
I 0.726 0.193 0.547
I 0.786 0.987 0.784
I 0.240 0.520 0.734
I 0.950 0.708 0.793
I 0.961 0.170 0.285
I 0.720 0.777 0.520
I 0.221 0.207 0.523
Ra has 8 I at 3.63–3.86 Å; Ho has 6 I at 2.94–3.11 Å; In has 5 or 6 I at 2.66–3.08 Å.

The relaxation of S24 on the coarser k-mesh, printed by the script:
step    energy/eV  volume/Å³  force/(eV/Å)  pressure/GPa  cycles
   1  -1088.29056   1830.013        0.4531        -0.448      15
   2  -1088.30944   1793.646        0.4734        -0.212      12
   3   -1088.4923   1772.633        0.2914        -0.117      21
   4  -1088.55147   1770.722        0.2906          0.01      27
   5  -1088.58686   1769.094        0.1832         0.115      13
   6  -1088.56459   1777.945        0.2199         0.028      14
   7  -1088.54047    1790.73        0.3039        -0.181      22
   8  -1088.61628   1769.479        0.1674        -0.082      19
   9  -1088.62102   1758.207        0.2394        -0.109      19
  10  -1088.64751   1751.815        0.2219        -0.059      16
  11  -1088.65448   1740.504        0.2038         0.029      17
  12  -1088.70307   1731.637         0.229         0.008      26
  13  -1088.71746   1720.021         0.191        -0.033      18
  14  -1088.66522   1701.622        0.5757          0.03      27
  15  -1088.62661   1715.167        0.4633        -0.024      14
  16  -1088.70203   1715.278        0.5554        -0.016      17
  17  -1088.66424   1721.082         0.463        -0.057      13
  18  -1088.71473   1709.982        0.2091         0.003      15
  19  -1088.75361   1710.445        0.1076        -0.012      15
  20  -1088.72756   1705.996        0.2702        -0.016      15
  21  -1088.76869   1700.766        0.1779        -0.024      17
  22  -1088.74869   1696.704        0.1688         0.028      13
  23  -1088.77248   1706.975        0.2556        -0.018      13
  24  -1088.78075   1701.085        0.1584        -0.067      22
  25  -1088.55626   1701.086        0.1725        -0.016      10
  26  -1088.52492   1735.322        0.1762         -0.28      15
  27  -1088.51068   1703.876        0.2594        -0.007       5
  28  -1088.59169   1698.728         0.096         0.017      24
  29  -1088.60964   1690.751        0.1145         0.031      12
  30    -1088.623   1678.653         0.111          0.03      11
  31  -1088.64113   1665.664        0.1291         0.005      11
  32  -1088.65823   1652.376         0.125        -0.017      11
  33  -1088.66685   1636.366        0.1358        -0.003      12
  34  -1088.65708   1629.861        0.1561         0.018      14
  35  -1088.66985   1643.203         0.189          0.03      12
  36  -1088.64095   1644.009        0.2161         0.019      13
  37  -1088.66868   1638.577        0.1257        -0.043      13
  38  -1088.67786   1638.905        0.1268        -0.001      12
  39  -1088.67691   1638.514        0.1379         0.023      11
  40  -1088.67389   1635.689        0.1457        -0.018      12
  41  -1088.68274   1642.516        0.1742         0.001      12
  42  -1088.68287   1629.887        0.1211        -0.032      20
  43  -1088.68869   1631.673        0.0931         0.018      12
  44  -1088.68887   1641.619        0.1267          0.01      11
  45  -1088.69874   1634.907        0.0979         -0.05      11
  46  -1088.68655   1620.422        0.1268          0.04      12
  47  -1088.70012   1629.739         0.087         0.008      11
  48  -1088.69656   1631.017        0.1409         0.001      11
  49  -1088.70654   1627.806         0.102         0.003      12
  50  -1088.70856   1631.565        0.0605         -0.01      11
  51  -1088.70791   1634.487         0.084         0.008      11
  52   -1088.7084   1632.061        0.0679        -0.024      11
  53  -1088.71042   1627.761        0.0619         0.001      11
  54    -1088.711       1629        0.0482         0.021      11
  55  -1088.71092   1633.607        0.0481        -0.034      11
  56  -1088.71295   1628.426        0.0381        -0.014      12

VASP's OSZICAR for S24, on the final 2×2×2 k-mesh:
       N       E                     dE             d eps       ncg     rms          rms(c)
DAV:   1    -0.108894611758E+04   -0.10889E+04   -0.86081E+00  5670   0.113E+01    0.630E+00
DAV:   2    -0.108898268514E+04   -0.36568E-01   -0.73906E-01  6240   0.529E+00    0.469E+00
DAV:   3    -0.108898260539E+04    0.79746E-04   -0.13206E-01  6225   0.264E+00    0.928E-01
DAV:   4    -0.108898518396E+04   -0.25786E-02   -0.32418E-02  6180   0.818E-01    0.930E-01
DAV:   5    -0.108898543898E+04   -0.25501E-03   -0.34656E-03  6240   0.330E-01    0.945E-01
DAV:   6    -0.108898539986E+04    0.39123E-04   -0.78824E-04  6240   0.211E-01    0.739E-01
DAV:   7    -0.108898524032E+04    0.15953E-03   -0.20818E-03  6135   0.490E-01    0.753E-01
DAV:   8    -0.108898525262E+04   -0.12295E-04   -0.91128E-04  5925   0.203E-01    0.509E-01
DAV:   9    -0.108898525677E+04   -0.41488E-05   -0.64076E-05  3990   0.453E-02
   1 F= -.10889853E+04 E0= -.10889853E+04  d E =-.213811E-26

S26, as DFT relaxed it:
P1; a 8.007, b 14.584, c 15.594, α 68.4, β 87.0, γ 85.7
Ra 0.846 0.525 0.943
Ra 0.275 0.268 0.201
Ra 0.838 0.023 0.444
Ra 0.281 0.771 0.692
Ho 0.754 0.435 0.259
Ho 0.347 0.440 0.799
In 0.653 0.737 0.230
In 0.766 0.932 0.756
In 0.334 0.942 0.301
In 0.660 0.229 0.725
I 0.463 0.872 0.853
I 0.073 0.511 0.142
I 0.800 0.570 0.366
I 0.315 0.275 0.723
I 0.145 0.316 0.968
I 0.510 0.573 0.632
I 0.028 0.559 0.722
I 0.584 0.615 0.114
I 0.870 0.853 0.110
I 0.709 0.319 0.139
I 0.984 0.773 0.880
I 0.668 0.327 0.875
I 0.399 0.571 0.904
I 0.444 0.369 0.361
I 0.067 0.012 0.644
I 0.806 0.065 0.862
I 0.310 0.785 0.218
I 0.138 0.814 0.460
I 0.505 0.069 0.143
I 0.023 0.056 0.225
I 0.586 0.108 0.614
I 0.872 0.352 0.608
I 0.723 0.814 0.642
I 0.969 0.268 0.384
I 0.647 0.830 0.378
I 0.383 0.063 0.412
Ra has 8 I at 3.54–3.85 Å; Ho has 6 I at 2.91–3.09 Å; In has 5 or 6 I at 2.67–3.17 Å.

The relaxation of S26 on the coarser k-mesh, printed by the script:
step    energy/eV  volume/Å³  force/(eV/Å)  pressure/GPa  cycles
   1  -1088.41609   1806.805        0.4465        -0.469      16
   2  -1088.43948   1770.893        0.5004        -0.236      16
   3  -1088.61281   1742.839        0.3456        -0.067      21
   4  -1088.73048   1736.016        0.2029         0.089      18
   5  -1088.78672   1748.895         0.222          0.09      14
   6  -1088.76688   1756.562        0.2969         0.016      15
   7  -1088.83926   1747.717        0.1474        -0.017      17
   8  -1088.86318   1732.703        0.1306         -0.01      33
   9  -1088.82162   1733.142        0.2886        -0.148      17
  10  -1088.86099   1733.181         0.165        -0.049      16
  11  -1088.85755   1735.108        0.2219        -0.055      16
  12  -1088.88266   1726.178        0.1436        -0.016      13
  13  -1088.87294   1724.372        0.1462        -0.078      15
  14   -1088.8862   1725.677        0.1722        -0.088      12
  15  -1088.85945   1709.088        0.2633        -0.022       5
  16  -1088.86105   1712.696        0.3591        -0.021      17
  17   -1088.9053   1709.114        0.2477         -0.09      20
  18  -1088.89013   1688.035        0.4117         0.032      37
  19  -1088.90529   1709.114        0.2458        -0.077      10
  20  -1088.86824    1675.14        0.2555         0.222      13
  21  -1088.94403   1700.395        0.1207        -0.015      15
  22  -1088.95558   1693.145        0.1936         0.012      12
  23   -1088.9198   1688.027         0.253         0.076      13
  24  -1088.91843   1697.432        0.2375         0.005      13
  25  -1088.93943   1695.896        0.2111        -0.028      12
  26  -1088.92252   1694.196         0.226        -0.029      12
  27  -1088.94348   1684.193        0.1785        -0.002      12
  28  -1088.92957   1689.726          0.25         0.019      12
  29  -1088.96361   1691.705        0.1431        -0.018      12
  30  -1088.92347   1688.316        0.2689        -0.055      12
  31  -1088.95579   1688.748        0.1652         0.025      12
  32  -1088.93398   1686.898        0.2026          0.01      12
  33  -1088.92506   1688.568        0.2497         0.015      13
  34  -1088.94692    1689.69         0.152        -0.023      12
  35  -1088.94639   1685.397        0.1995             0      12
  36  -1088.93751   1687.475        0.1921          0.02      11
  37  -1088.95985   1686.703         0.137         0.015      12
  38  -1088.95695   1690.792        0.1381        -0.038      12
  39  -1088.97155   1688.035        0.1706         0.013      12
  40  -1088.94823   1685.981        0.1622        -0.022      13
  41  -1088.96272   1684.366        0.1491         0.022      12
  42  -1088.96358   1693.966        0.1418        -0.042      12
  43  -1088.97702   1688.997        0.1268        -0.019      12
  44  -1088.97185   1686.017        0.1159         0.005      13
  45  -1088.97393   1687.867        0.0905         0.012      12
  46  -1088.97523   1689.739        0.0992        -0.021      11
  47   -1088.9773   1687.199        0.0706         0.003      11
  48  -1088.97862   1684.642        0.0672         0.011      11
  49  -1088.98282   1688.627        0.0707        -0.009      11
  50  -1088.98362   1691.171         0.061        -0.012      11
  51  -1088.98721   1687.573        0.0281        -0.014      11

VASP's OSZICAR for S26, on the final 3×2×2 k-mesh:
       N       E                     dE             d eps       ncg     rms          rms(c)
DAV:   1    -0.108905447249E+04   -0.10891E+04   -0.86926E+00  5745   0.115E+01    0.650E+00
DAV:   2    -0.108907698312E+04   -0.22511E-01   -0.64643E-01  6240   0.489E+00    0.482E+00
DAV:   3    -0.108907522555E+04    0.17576E-02   -0.13249E-01  6240   0.238E+00    0.924E-01
DAV:   4    -0.108907752785E+04   -0.23023E-02   -0.32180E-02  6240   0.804E-01    0.980E-01
DAV:   5    -0.108907780356E+04   -0.27571E-03   -0.33340E-03  6240   0.322E-01    0.100E+00
DAV:   6    -0.108907780240E+04    0.11571E-05   -0.76845E-04  6240   0.159E-01    0.778E-01
DAV:   7    -0.108907770733E+04    0.95070E-04   -0.20549E-03  6135   0.235E-01    0.775E-01
DAV:   8    -0.108907770737E+04   -0.37016E-07   -0.61824E-04  5475   0.990E-02    0.554E-01
DAV:   9    -0.108907771739E+04   -0.10020E-04   -0.53684E-05  3840   0.409E-02
   1 F= -.10890777E+04 E0= -.10890777E+04  d E =-.621609E-29

S27, as DFT relaxed it:
P1; a 7.976, b 14.842, c 16.058, α 66.2, β 84.4, γ 83.1
Ra 0.819 0.527 0.938
Ra 0.268 0.281 0.187
Ra 0.837 0.028 0.435
Ra 0.257 0.777 0.699
Ho 0.722 0.944 0.751
Ho 0.371 0.950 0.302
In 0.740 0.436 0.253
In 0.349 0.452 0.805
In 0.645 0.732 0.194
In 0.636 0.239 0.702
I 0.400 0.885 0.848
I 0.032 0.522 0.135
I 0.764 0.574 0.347
I 0.304 0.306 0.720
I 0.139 0.323 0.962
I 0.518 0.584 0.647
I 0.030 0.565 0.725
I 0.546 0.625 0.099
I 0.870 0.860 0.100
I 0.710 0.323 0.144
I 0.932 0.776 0.878
I 0.654 0.339 0.880
I 0.365 0.575 0.911
I 0.423 0.389 0.341
I 0.042 0.022 0.632
I 0.756 0.077 0.853
I 0.314 0.799 0.223
I 0.158 0.826 0.470
I 0.530 0.088 0.134
I 0.041 0.066 0.222
I 0.550 0.131 0.601
I 0.864 0.362 0.603
I 0.691 0.831 0.637
I 0.956 0.279 0.377
I 0.688 0.837 0.376
I 0.388 0.085 0.400
Ra has 8 I at 3.51–3.98 Å; Ho has 6 I at 2.91–3.11 Å; In has 4 or 6 I at 2.66–3.24 Å.

The relaxation of S27 on the coarser k-mesh, printed by the script:
step    energy/eV  volume/Å³  force/(eV/Å)  pressure/GPa  cycles
   1  -1088.52849    1800.51        0.4976        -0.466      15
   2  -1088.54828   1764.731         0.557        -0.227      17
   3  -1088.72136   1748.269        0.3722        -0.113      42
   4  -1088.83439   1748.126         0.212        -0.012      14
   5  -1088.86635   1755.264        0.1693         0.086      19
   6  -1088.85687   1757.934        0.2118         0.051      16
   7   -1088.8958   1747.407        0.2606        -0.002      30
   8  -1088.90397   1737.417        0.3438        -0.131      24
   9  -1088.91135   1733.872        0.1725        -0.029      19
  10  -1088.88585   1729.241        0.2423          0.05      19
  11  -1088.92645   1740.709        0.2207        -0.034      17
  12  -1088.91135   1732.972        0.2661         0.043      19
  13   -1088.9464   1733.599        0.1279        -0.037      17
  14  -1088.88453   1727.322        0.3152          0.02      16
  15  -1088.92825   1727.231        0.2183         0.009      19
  16  -1088.94312   1732.543        0.1942         0.007      18
  17  -1088.93856    1735.51        0.1384        -0.011      13
  18  -1088.94476   1727.285        0.2087         0.029      13
  19  -1088.90763   1735.516        0.3794         -0.01      17
  20  -1088.94363    1739.91        0.1541          0.01      14
  21  -1088.94808   1733.405        0.1451        -0.043      15
  22  -1088.95434   1730.518        0.1649         0.016      13
  23  -1088.95422   1730.518        0.1672             0      10
  24  -1088.91707   1696.125        0.1748         0.289      11
  25  -1088.94031   1726.567        0.1584         0.027      15
  26  -1088.95646    1727.39        0.1261        -0.001      12
  27  -1088.91157   1724.798        0.2297         0.041      12
  28  -1088.94622   1730.298        0.1387        -0.029      12
  29  -1088.91981   1724.423        0.2638         0.025      12
  30  -1088.93105   1724.836        0.2494         0.016      13
  31  -1088.95128   1725.958        0.1128        -0.013      12
  32   -1088.9559   1728.712        0.1222         0.008      12
  33  -1088.95686   1724.172        0.1467        -0.012      12
  34  -1088.94415   1723.165        0.2014         0.006      12
  35   -1088.9469   1726.187        0.1865         0.022      13
  36  -1088.92715   1728.065        0.2206        -0.011      13
  37   -1088.9388    1723.69        0.1962         0.028      13
  38  -1088.95583   1725.564        0.0951         0.009      12
  39  -1088.95207   1726.663        0.1414        -0.007      12
  40  -1088.94993   1727.043        0.1825         0.004      12
  41  -1088.95885   1722.078        0.1472        -0.002      19
  42  -1088.94742   1722.293        0.1623         0.025      12
  43  -1088.95925   1727.972        0.1194        -0.014      15
  44  -1088.94889   1721.968        0.1786         0.006      12
  45  -1088.96016   1726.027        0.1372         0.008      11
  46  -1088.96248   1722.349        0.1264         0.002      12
  47  -1088.96208   1725.864        0.1285         0.009      12
  48  -1088.97068   1724.952        0.0603        -0.014      11
  49  -1088.96478   1724.914        0.1076          0.01      11
  50  -1088.97462   1724.425        0.0477        -0.005      12
  51   -1088.9731   1724.206        0.0669         0.002      11
  52   -1088.9775   1723.375        0.0369          0.01      11

VASP's OSZICAR for S27, on the final 3×2×2 k-mesh:
       N       E                     dE             d eps       ncg     rms          rms(c)
DAV:   1    -0.108903235863E+04   -0.10890E+04   -0.86530E+00  5790   0.113E+01    0.648E+00
DAV:   2    -0.108905437714E+04   -0.22019E-01   -0.65218E-01  6240   0.495E+00    0.488E+00
DAV:   3    -0.108905102447E+04    0.33527E-02   -0.12782E-01  6225   0.230E+00    0.111E+00
DAV:   4    -0.108905366610E+04   -0.26416E-02   -0.34879E-02  6240   0.812E-01    0.101E+00
DAV:   5    -0.108905393852E+04   -0.27243E-03   -0.35521E-03  6240   0.331E-01    0.101E+00
DAV:   6    -0.108905384918E+04    0.89342E-04   -0.82872E-04  6240   0.166E-01    0.640E-01
DAV:   7    -0.108905385034E+04   -0.11585E-05   -0.17991E-03  6225   0.201E-01    0.590E-01
DAV:   8    -0.108905384791E+04    0.24249E-05   -0.43898E-04  5475   0.825E-02    0.456E-01
DAV:   9    -0.108905385408E+04   -0.61613E-05   -0.53552E-05  3795   0.475E-02
   1 F= -.10890539E+04 E0= -.10890539E+04  d E =-.698655E-25

S28, as DFT relaxed it:
P1; a 8.005, b 14.582, c 15.589, α 68.4, β 87.1, γ 85.7
Ra 0.827 0.536 0.943
Ra 0.255 0.278 0.202
Ra 0.819 0.033 0.445
Ra 0.263 0.782 0.692
Ho 0.735 0.446 0.259
Ho 0.328 0.451 0.799
In 0.634 0.748 0.231
In 0.747 0.942 0.757
In 0.314 0.953 0.301
In 0.641 0.240 0.725
I 0.444 0.883 0.853
I 0.053 0.523 0.142
I 0.782 0.581 0.367
I 0.296 0.286 0.723
I 0.127 0.327 0.968
I 0.491 0.585 0.632
I 0.008 0.569 0.722
I 0.565 0.626 0.115
I 0.851 0.863 0.110
I 0.691 0.329 0.140
I 0.965 0.783 0.881
I 0.650 0.338 0.876
I 0.380 0.582 0.905
I 0.425 0.379 0.362
I 0.048 0.023 0.645
I 0.787 0.076 0.863
I 0.290 0.795 0.219
I 0.118 0.825 0.461
I 0.486 0.080 0.144
I 0.004 0.067 0.225
I 0.567 0.119 0.615
I 0.854 0.363 0.609
I 0.703 0.825 0.643
I 0.951 0.279 0.384
I 0.627 0.840 0.379
I 0.365 0.074 0.413
Ra has 8 I at 3.54–3.86 Å; Ho has 6 I at 2.91–3.09 Å; In has 5 or 6 I at 2.67–3.17 Å.

The relaxation of S28 on the coarser k-mesh, printed by the script:
step    energy/eV  volume/Å³  force/(eV/Å)  pressure/GPa  cycles
   1  -1088.36897   1803.703        0.4248        -0.466      14
   2  -1088.39293   1767.852        0.4711        -0.238      15
   3  -1088.56835   1737.707        0.3398         -0.08      21
   4  -1088.67963   1722.167        0.2375         0.099      19
   5  -1088.73671   1732.628        0.2525          0.13      13
   6  -1088.76656   1746.534         0.272         0.057      15
   7  -1088.83319   1743.857         0.199        -0.076      17
   8  -1088.87761   1716.624        0.2057        -0.013      24
   9  -1088.88549   1706.351        0.1857        -0.089      16
  10  -1088.89495   1702.077        0.2613        -0.022      15
  11  -1088.88514   1707.882        0.1979         0.002      16
  12  -1088.92328   1703.156        0.1487        -0.006      14
  13  -1088.83688   1703.085        0.4422         0.006      15
  14  -1088.91428   1698.488        0.2309        -0.044      15
  15  -1088.92366   1696.322        0.2123        -0.019      14
  16  -1088.93707   1696.384        0.2031        -0.029      16
  17   -1088.9291   1692.694        0.1983        -0.028      23
  18  -1088.92851   1688.148        0.2274         0.058      14
  19  -1088.86621   1703.898         0.275        -0.033      15
  20  -1088.95416   1689.001        0.1836        -0.035      32
  21   -1088.8801   1696.815        0.4425         0.034      14
  22  -1088.93189   1692.951        0.1903        -0.006      14
  23  -1088.91715   1697.891        0.2244        -0.002      15
  24  -1088.94343   1693.389         0.155        -0.027      19
  25  -1088.95422   1689.001        0.1851        -0.029      10
  26  -1088.91542   1655.425        0.2529         0.281      11
  27   -1088.9541   1690.943         0.183             0      18
  28  -1088.95679   1695.441        0.1715         0.014      12
  29  -1088.91095   1687.115        0.1994         0.026      16
  30  -1088.93195   1682.199        0.2184        -0.006      19
  31  -1088.91897   1682.201        0.2162             0      15
  32  -1088.93823   1686.575        0.2267        -0.005      11
  33   -1088.9336   1682.334        0.1951        -0.001      12
  34  -1088.94347   1685.342        0.2427        -0.004      12
  35   -1088.9429   1682.956        0.1837        -0.013      13
  36  -1088.92619   1682.522        0.2134         0.017      12
  37  -1088.95748   1687.708        0.2558        -0.003      12
  38  -1088.93414   1681.987        0.1985        -0.023      16
  39  -1088.96378   1685.536        0.1258         0.015      19
  40  -1088.96103    1688.13        0.1632        -0.003      12
  41  -1088.96106   1687.723        0.1915        -0.011      12
  42  -1088.94916   1685.485          0.15         0.029      12
  43  -1088.95913   1684.984        0.1085        -0.032      12
  44  -1088.97011   1688.209        0.1168         0.025      11
  45   -1088.9781   1687.784        0.0873        -0.019      12
  46  -1088.97999   1686.138        0.0827        -0.009      11
  47  -1088.97832   1685.575        0.1101         0.024      11
  48  -1088.97486   1686.793         0.068         0.009      11
  49   -1088.9816   1687.229        0.0611        -0.001      11
  50  -1088.98002   1687.403        0.0779         0.009      11
  51  -1088.98079   1684.003        0.0736         0.002      11
  52  -1088.98431   1686.045        0.0608         0.008      11
  53  -1088.98505   1686.516        0.0611         0.023      11
  54  -1088.98528   1690.355        0.0544        -0.006      11
  55   -1088.9856   1689.354        0.0524        -0.014      11
  56  -1088.98667    1686.17        0.0324        -0.001      12

VASP's OSZICAR for S28, on the final 3×2×2 k-mesh:
       N       E                     dE             d eps       ncg     rms          rms(c)
DAV:   1    -0.108904883168E+04   -0.10890E+04   -0.86415E+00  5670   0.114E+01    0.645E+00
DAV:   2    -0.108907664445E+04   -0.27813E-01   -0.70046E-01  6240   0.512E+00    0.481E+00
DAV:   3    -0.108907520044E+04    0.14440E-02   -0.13547E-01  6240   0.243E+00    0.978E-01
DAV:   4    -0.108907754380E+04   -0.23434E-02   -0.31903E-02  6195   0.819E-01    0.991E-01
DAV:   5    -0.108907781658E+04   -0.27278E-03   -0.33838E-03  6240   0.323E-01    0.100E+00
DAV:   6    -0.108907777711E+04    0.39470E-04   -0.76123E-04  6240   0.163E-01    0.721E-01
DAV:   7    -0.108907770214E+04    0.74969E-04   -0.19001E-03  6105   0.215E-01    0.694E-01
DAV:   8    -0.108907770625E+04   -0.41056E-05   -0.56080E-04  5505   0.942E-02    0.511E-01
DAV:   9    -0.108907771620E+04   -0.99540E-05   -0.48476E-05  3825   0.412E-02
   1 F= -.10890777E+04 E0= -.10890777E+04  d E =-.128957E-15

S29, as DFT relaxed it:
P1; a 11.528, b 11.769, c 12.504, α 90.5, β 95.9, γ 92.7
Ra 0.514 0.402 0.987
Ra 0.537 0.937 0.987
Ra 0.013 0.905 0.987
Ra 0.038 0.438 0.985
Ho 0.703 0.691 0.758
Ho 0.762 0.217 0.217
In 0.484 0.804 0.489
In 0.258 0.718 0.209
In 0.991 0.305 0.496
In 0.203 0.194 0.765
I 0.479 0.031 0.497
I 0.789 0.162 0.458
I 0.680 0.671 0.995
I 0.453 0.158 0.802
I 0.509 0.778 0.244
I 0.757 0.947 0.799
I 0.199 0.946 0.242
I 0.275 0.749 0.976
I 0.709 0.721 0.515
I 0.452 0.761 0.725
I 0.504 0.161 0.173
I 0.134 0.963 0.727
I 0.802 0.966 0.174
I 0.977 0.530 0.492
I 0.281 0.668 0.448
I 0.179 0.173 0.996
I 0.960 0.661 0.799
I 0.020 0.277 0.250
I 0.261 0.441 0.797
I 0.701 0.451 0.243
I 0.778 0.248 0.980
I 0.214 0.224 0.526
I 0.957 0.265 0.728
I 0.006 0.659 0.173
I 0.640 0.450 0.728
I 0.305 0.478 0.174
Ra has 8 I at 3.55–3.87 Å; Ho has 6 I at 2.91–3.07 Å; In has 5 or 6 I at 2.67–3.14 Å.

The relaxation of S29 on the coarser k-mesh, printed by the script:
step    energy/eV  volume/Å³  force/(eV/Å)  pressure/GPa  cycles
   1  -1088.36176   1812.489         0.468        -0.439      15
   2   -1088.3767   1776.462        0.4883        -0.193      18
   3   -1088.5475   1749.878           0.3        -0.091      17
   4  -1088.63635   1746.605        0.2018         0.003      16
   5  -1088.66078    1753.43        0.2478         0.145      21
   6   -1088.6777   1763.581        0.2074         0.047      15
   7  -1088.71782   1757.773        0.2104        -0.026      17
   8  -1088.72157   1744.097        0.2382        -0.088      18
   9  -1088.76042   1737.077        0.2485        -0.114      17
  10  -1088.77973   1726.827        0.2303         0.024      22
  11  -1088.78779   1724.576        0.2348         0.156      17
  12   -1088.7923    1740.77         0.208        -0.043      19
  13  -1088.81247   1728.593        0.2589        -0.123      16
  14  -1088.84762   1713.262        0.3185         0.008      14
  15  -1088.84813    1723.36        0.2783         -0.07      15
  16  -1088.87154   1714.182        0.2151          0.06      21
  17  -1088.87468   1707.554        0.2217         0.008      17
  18  -1088.92099   1711.729        0.2272        -0.136      15
  19  -1088.92198   1706.534        0.1986         -0.04      13
  20  -1088.93568   1696.737          0.23         0.016      17
  21  -1088.92082   1699.788        0.2566         0.018      16
  22  -1088.93605    1692.63        0.2436         0.019      24
  23  -1088.95161   1697.616        0.2721        -0.084      15
  24  -1088.91322   1694.693        0.5121        -0.025      15
  25  -1088.96596   1696.884        0.2716        -0.034      14
  26    -1088.983   1688.756        0.2533         0.078      16
  27  -1088.96247   1701.183        0.2299        -0.012      15
  28  -1088.97393   1702.376        0.2235        -0.096      12
  29  -1088.97922   1694.986         0.203        -0.028      13
  30  -1088.98346   1694.056        0.1649        -0.025      12
  31  -1088.98661   1686.302        0.1037         0.048      13
  32  -1088.99224   1688.868        0.0977        -0.072      12
  33  -1088.98255   1693.657        0.1328        -0.048      13
  34  -1088.98797   1681.352        0.1586         0.095      13
  35  -1088.98058   1693.538         0.186         0.015      12
  36  -1088.99305   1689.411        0.1096        -0.039      12
  37  -1088.99173   1682.432        0.1594         0.021      12
  38  -1088.99204   1685.484        0.1177             0      12
  39  -1088.99594   1686.315        0.0802         -0.02      12
  40  -1088.99339   1685.809        0.1285         -0.03      12
  41  -1089.00149   1685.454        0.0788         0.001      11

VASP's OSZICAR for S29, on the final 2×2×2 k-mesh:
       N       E                     dE             d eps       ncg     rms          rms(c)
DAV:   1    -0.108907767035E+04   -0.10891E+04   -0.95103E+00  5472   0.126E+01    0.617E+00
DAV:   2    -0.108906686595E+04    0.10804E-01   -0.75981E-01  6016   0.772E+00    0.467E+00
DAV:   3    -0.108906076276E+04    0.61032E-02   -0.19493E-01  6000   0.304E+00    0.206E+00
DAV:   4    -0.108906480426E+04   -0.40415E-02   -0.55436E-02  6016   0.175E+00    0.102E+00
DAV:   5    -0.108906559874E+04   -0.79447E-03   -0.10924E-02  6016   0.814E-01    0.720E-01
DAV:   6    -0.108906554568E+04    0.53055E-04   -0.39015E-03  6016   0.477E-01    0.192E-01
DAV:   7    -0.108906573240E+04   -0.18672E-03   -0.21973E-03  6016   0.274E-01    0.229E-01
DAV:   8    -0.108906577820E+04   -0.45801E-04   -0.72289E-04  5992   0.202E-01    0.117E-01
DAV:   9    -0.108906580503E+04   -0.26827E-04   -0.25662E-04  3568   0.104E-01    0.122E-01
DAV:  10    -0.108906581835E+04   -0.13317E-04   -0.11607E-04  2896   0.709E-02    0.837E-02
DAV:  11    -0.108906584884E+04   -0.30491E-04   -0.21202E-04  4704   0.765E-02    0.526E-02
DAV:  12    -0.108906584723E+04    0.16092E-05   -0.35772E-05  2760   0.687E-02
   1 F= -.10890658E+04 E0= -.10890658E+04  d E =-.200859E-18
